# A search for the whole electrode reaction for F3-1: Mn3VSb3O13

Its self-consistent runs, the preliminary ones and those for corrections included. Energies and band edges depend on the cutoff and k-points, and different programs and functionals share no zero
| Program | Functional | Cutoff (eV) | Cell | Å³/atom | k-points | Energy (eV) | Pressure (GPa) | Largest force (eV/Å) |
| --- | --- | --- | --- | --- | --- | --- | --- | --- |
| VASP | r2scan+rvv10 (spin) | 500 | Sb8O12 | 16.799 | 8 | −300.57748 |  | 0.0782 |
| VASP | r2scan+rvv10 | 600 | Sb8O12 | 16.336 | 6 | −300.61835 | 0.066 | 0.0153 |
| VASP | r2scan+rvv10 | 600 | Sb8O12 | 16.336 | 18 | −300.62714 | 0.069 | 0.0147 |
| VASP | r2scan+rvv10 (spin) | 500 | Mn1Sb1O4 | 11.385 | 20 | −75.43772 |  | 0.0082 |
| VASP | r2scan+rvv10 (spin) | 600 | Mn1Sb1O4 | 11.268 | 20 | −75.45444 | 0.085 | 0.0106 |
| VASP | r2scan+rvv10 (spin) | 600 | Mn1Sb1O4 | 11.268 | 76 | −75.45512 | 0.079 | 0.0096 |
| VASP | r2scan+rvv10 (spin) | 500 | Mn2Sb2O8 | 11.268 | 20 | −150.98537 |  | 0.0903 |
| VASP | r2scan+rvv10 (spin) | 500 | Mn1Sb1O4 | 11.268 | 33 | −75.44542 |  | 0.0258 |
| VASP | r2scan+rvv10 (spin) | 500 | Mn2Sb2O8 | 11.268 | 18 | −151.00180 |  | 0.0720 |
| VASP | r2scan+rvv10 (spin) | 500 | Mn2Sb2O8 | 11.268 | 24 | −151.01637 |  | 0.0949 |
| VASP | r2scan+rvv10 (spin) | 500 | Mn2Sb2O8 | 11.268 | 23 | −150.90159 |  | 0.0298 |
| VASP | r2scan+rvv10 (spin) | 600 | Mn2Sb2O8 | 11.268 | 48 | −151.03919 | −0.415 | 0.1113 |
| VASP | r2scan+rvv10 (spin) | 500 | Mn2V2O7 | 12.432 | 14 | −131.02337 |  | 0.3138 |
| VASP | r2scan+rvv10 (spin) | 600 | Mn2V2O7 | 12.250 | 14 | −131.12688 | 0.186 | 0.0120 |
| VASP | r2scan+rvv10 (spin) | 600 | Mn2V2O7 | 12.250 | 60 | −131.12570 | 0.052 | 0.0187 |
| VASP | r2scan+rvv10 (spin) | 500 | Mn2V2O7 | 12.250 | 24 | −131.06689 |  | 0.0190 |
| VASP | r2scan+rvv10 (spin) | 500 | Mn2V2O7 | 12.250 | 24 | −131.06689 |  | 0.0192 |
| VASP | r2scan+rvv10 (spin) | 500 | Mn2V2O7 | 12.250 | 24 | −131.00932 |  | 0.2142 |
| VASP | r2scan+rvv10 (spin) | 500 | Mn4V4O14 | 12.250 | 14 | −262.10076 |  | 0.1362 |
| VASP | r2scan+rvv10 (spin) | 500 | Mn2V2O7 | 12.250 | 28 | −131.06632 |  | 0.0201 |
| VASP | r2scan+rvv10 (spin) | 500 | Mn4V4O14 | 12.250 | 15 | −262.13388 |  | 0.0775 |
| VASP | r2scan+rvv10 (spin) | 500 | Mn4V4O14 | 12.250 | 28 | −262.04773 |  | 0.2030 |
| VASP | r2scan+rvv10 (spin) | 500 | Mn2V2O7 | 12.250 | 34 | −131.06693 |  | 0.0201 |
| VASP | r2scan+rvv10 (spin) | 600 | Mn2V2O7 | 12.250 | 46 | −131.12564 | 0.057 | 0.0187 |
| VASP | r2scan+rvv10 (spin) | 500 | Mn16O24 | 10.415 | 4 | −453.12808 |  | 4.1524 |
| VASP | r2scan+rvv10 (spin) | 600 | Mn16O24 | 10.373 | 4 | −480.54114 | −0.032 | 0.0268 |
| VASP | r2scan+rvv10 (spin) | 500 | Mn16O24 | 10.373 | 7 | −478.94513 |  | 0.3859 |
| VASP | r2scan+rvv10 (spin) | 500 | Mn16O24 | 10.373 | 7 | −480.37060 |  | 0.0351 |
| VASP | r2scan+rvv10 (spin) | 500 | Mn16O24 | 10.373 | 14 | −479.34909 |  | 0.3764 |
| VASP | r2scan+rvv10 (spin) | 600 | Mn16O24 | 10.337 | 10 | −479.95910 | 0.029 | 0.0285 |
| VASP | r2scan+rvv10 (spin) | 600 | Mn16O24 | 10.373 | 11 | −480.52869 | −0.046 | 0.0258 |
| VASP | r2scan+rvv10 (spin) | 600 | Mn16O24 | 10.337 | 21 | −479.95961 | 0.055 | 0.0287 |
| VASP | r2scan+rvv10 (spin) | 500 | Sb4O8 | 12.907 | 13 | −166.10136 |  | 0.0462 |
| VASP | r2scan+rvv10 | 600 | Sb4O8 | 12.715 | 12 | −166.12668 | −0.070 | 0.0112 |
| VASP | r2scan+rvv10 | 600 | Sb4O8 | 12.715 | 42 | −166.12363 | −0.074 | 0.0109 |
| VASP | r2scan+rvv10 (spin) | 500 | Mn2Sb2O8 | 10.915 | 9 | −150.97818 |  | 0.1347 |
| VASP | r2scan+rvv10 (spin) | 600 | Mn2Sb2O8 | 10.947 | 13 | −150.99201 | −0.103 | 0.0242 |
| VASP | r2scan+rvv10 (spin) | 500 | Mn2Sb2O8 | 10.947 | 18 | −150.56889 |  | 1.1502 |
| VASP | r2scan+rvv10 (spin) | 500 | Mn2Sb2O8 | 10.947 | 18 | −150.99429 |  | 0.0436 |
| VASP | r2scan+rvv10 (spin) | 500 | Mn4Sb4O16 | 10.947 | 18 | −301.52379 |  | 0.6060 |
| VASP | r2scan+rvv10 (spin) | 500 | Mn2Sb2O8 | 10.947 | 17 | −150.99310 |  | 0.0351 |
| VASP | r2scan+rvv10 (spin) | 600 | Mn2Sb2O8 | 10.815 | 13 | −150.86780 | 0.138 | 0.0282 |
| VASP | r2scan+rvv10 (spin) | 600 | Mn2Sb2O8 | 10.815 | 27 | −150.86870 | 0.131 | 0.0281 |
| VASP | r2scan+rvv10 (spin) | 600 | Mn2Sb2O8 | 10.947 | 40 | −151.00157 | −0.144 | 0.0221 |
| VASP | r2scan+rvv10 (spin) | 500 | V2Sb2O8 | 11.020 | 9 | −154.03402 |  | 0.2259 |
| VASP | r2scan+rvv10 (spin) | 600 | V2Sb2O8 | 10.955 | 13 | −154.05924 | 0.035 | 0.0255 |
| VASP | r2scan+rvv10 | 500 | V2Sb2O8 | 10.955 | 18 | −151.66959 |  | 0.8579 |
| VASP | r2scan+rvv10 (spin) | 500 | V2Sb2O8 | 10.955 | 18 | −154.03901 |  | 0.0237 |
| VASP | r2scan+rvv10 (spin) | 500 | V2Sb2O8 | 10.955 | 18 | −153.95929 |  | 0.1865 |
| VASP | r2scan+rvv10 (spin) | 500 | V4Sb4O16 | 10.955 | 18 | −307.96822 |  | 0.2200 |
| VASP | r2scan+rvv10 (spin) | 500 | V2Sb2O8 | 10.955 | 17 | −154.04298 |  | 0.0250 |
| VASP | r2scan+rvv10 (spin) | 600 | V2Sb2O8 | 10.955 | 40 | −154.05947 | −0.041 | 0.0223 |
| VASP | r2scan+rvv10 (spin) | 500 | Sb8O12 | 18.829 | 3 | −300.31482 |  | 0.0093 |
| VASP | r2scan+rvv10 | 600 | Sb8O12 | 17.179 | 3 | −300.48151 | −0.012 | 0.0021 |
| VASP | r2scan+rvv10 | 600 | Sb8O12 | 17.179 | 8 | −300.53162 | −0.084 | 0.0151 |
| VASP | r2scan+rvv10 (spin) | 500 | Li2O1 | 7.961 | 16 | −19.90133 |  | 0.0000 |
| VASP | r2scan+rvv10 | 600 | Li2O1 | 7.968 | 10 | −19.90801 | 0.002 | 0.0000 |
| VASP | r2scan+rvv10 | 600 | Li2O1 | 7.968 | 35 | −19.90823 | 0.003 | 0.0000 |
| VASP | r2scan+rvv10 (spin) | 500 | Li6Sb2 | 19.622 | 8 | −80.78822 |  | 0.0083 |
| VASP | r2scan+rvv10 | 600 | Li6Sb2 | 19.626 | 8 | −80.82006 | −0.002 | 0.0026 |
| VASP | r2scan+rvv10 | 600 | Li6Sb2 | 19.626 | 24 | −80.86801 | −0.195 | 0.0036 |
| VASP | r2scan+rvv10 (spin) | 500 | V1Mn2 | 14.248 | 18 | −48.08208 |  | 0.6147 |
| VASP | r2scan+rvv10 (spin) | 600 | V1Mn2 | 14.689 | 27 | −48.14994 | 0.007 | 0.0170 |
| VASP | r2scan+rvv10 (spin) | 500 | V1Mn2 | 14.689 | 60 | −48.12831 |  | 0.0364 |
| VASP | r2scan+rvv10 (spin) | 500 | V1Mn2 | 14.689 | 60 | −48.12831 |  | 0.0357 |
| VASP | r2scan+rvv10 (spin) | 500 | V1Mn2 | 14.689 | 60 | −47.23449 |  | 0.8784 |
| VASP | r2scan+rvv10 (spin) | 500 | V2Mn4 | 14.689 | 62 | −94.72478 |  | 0.5091 |
| VASP | r2scan+rvv10 (spin) | 500 | V1Mn2 | 14.689 | 65 | −48.11930 |  | 0.0322 |
| VASP | r2scan+rvv10 (spin) | 500 | V2Mn4 | 14.689 | 40 | −96.54924 |  | 0.7777 |
| VASP | r2scan+rvv10 (spin) | 600 | V2Mn4 | 13.867 | 18 | −96.81529 | −0.035 | 0.0057 |
| VASP | r2scan+rvv10 (spin) | 600 | V2Mn4 | 13.867 | 72 | −96.82335 | −0.432 | 0.0182 |
| VASP | r2scan+rvv10 (spin) | 500 | Mn1 | 11.036 | 22 | −15.58073 |  | 0.0000 |
| VASP | r2scan+rvv10 (spin) | 600 | Mn1 | 11.104 | 72 | −15.58174 | −0.119 | 0.0000 |
| VASP | r2scan+rvv10 | 500 | Mn1 | 11.104 | 120 | −15.51126 |  | 0.0000 |
| VASP | r2scan+rvv10 (spin) | 500 | Mn1 | 11.104 | 120 | −15.57607 |  | 0.0000 |
| VASP | r2scan+rvv10 (spin) | 500 | Mn2 | 11.104 | 169 | −31.43062 |  | 0.0000 |
| VASP | r2scan+rvv10 (spin) | 500 | Mn1 | 11.104 | 119 | −15.57560 |  | 0.0000 |
| VASP | r2scan+rvv10 (spin) | 500 | Mn2 | 11.104 | 175 | −31.82110 |  | 0.0000 |
| VASP | r2scan+rvv10 (spin) | 500 | Mn4 | 11.104 | 111 | −62.94171 |  | 0.7836 |
| VASP | r2scan+rvv10 (spin) | 500 | Mn1 | 11.104 | 145 | −15.57089 |  | 0.0000 |
| VASP | r2scan+rvv10 (spin) | 500 | Mn4 | 11.104 | 89 | −63.39983 |  | 0.0000 |
| VASP | r2scan+rvv10 (spin) | 500 | Mn4 | 11.104 | 282 | −63.21918 |  | 0.6365 |
| VASP | r2scan+rvv10 (spin) | 500 | Mn4 | 11.104 | 98 | −63.03996 |  | 0.3540 |
| VASP | r2scan+rvv10 (spin) | 500 | Mn1 | 12.671 | 120 | −15.63864 |  | 0.0000 |
| VASP | r2scan+rvv10 (spin) | 500 | Mn2 | 12.671 | 169 | −31.68994 |  | 0.0000 |
| VASP | r2scan+rvv10 (spin) | 500 | Mn1 | 12.671 | 119 | −15.63880 |  | 0.0000 |
| VASP | r2scan+rvv10 (spin) | 600 | Mn2 | 14.684 | 90 | −32.12106 | 0.308 | 0.0000 |
| VASP | r2scan+rvv10 (spin) | 600 | Mn2 | 14.745 | 70 | −32.12744 | 0.049 | 0.0000 |
| VASP | r2scan+rvv10 (spin) | 600 | Mn4 | 13.748 | 24 | −63.86333 | 0.019 | 0.0032 |
| VASP | r2scan+rvv10 (spin) | 600 | Mn4 | 13.592 | 20 | −63.84284 | −0.018 | 0.0080 |
| VASP | r2scan+rvv10 (spin) | 600 | Mn2 | 14.577 | 98 | −31.90358 | −0.287 | 0.0000 |
| VASP | r2scan+rvv10 (spin) | 600 | Mn2 | 14.571 | 80 | −31.90057 | −0.049 | 0.0000 |
| VASP | r2scan+rvv10 (spin) | 600 | Mn2 | 14.745 | 322 | −32.12288 | 0.150 | 0.0000 |
| VASP | r2scan+rvv10 (spin) | 500 | Mn1 | 11.036 | 120 | −15.57508 |  | 0.0000 |
| VASP | r2scan+rvv10 (spin) | 500 | Mn2 | 11.036 | 175 | −31.80678 |  | 0.0000 |
| VASP | r2scan+rvv10 (spin) | 500 | Mn1 | 11.036 | 119 | −15.57331 |  | 0.0000 |
| VASP | r2scan+rvv10 (spin) | 600 | Mn2 | 14.753 | 90 | −32.12086 | −0.023 | 0.0000 |
| VASP | r2scan+rvv10 (spin) | 600 | Mn2 | 14.772 | 70 | −32.12743 | −0.023 | 0.0000 |
| VASP | r2scan+rvv10 (spin) | 500 | Mn1 | 15.758 | 104 | −15.77912 |  | 0.0000 |
| VASP | r2scan+rvv10 (spin) | 500 | Mn2 | 15.758 | 144 | −31.95791 |  | 0.0000 |
| VASP | r2scan+rvv10 (spin) | 500 | Mn2 | 15.758 | 144 | −31.76433 |  | 0.0000 |
